# A search for the easiest sulfiding for F1-1: BaCaPb4Br2O5

Its self-consistent runs, the preliminary ones and those for corrections included. Energies and band edges depend on the cutoff and k-points, and different programs and functionals share no zero
| Program | Functional | Cutoff (eV) | Cell | Å³/atom | k-points | Energy (eV) | Pressure (GPa) | Largest force (eV/Å) |
| --- | --- | --- | --- | --- | --- | --- | --- | --- |
| VASP | r2scan+rvv10 (spin) | 500 | Ca1O1 | 13.799 | 16 | −24.02246 |  | 0.0000 |
| VASP | r2scan+rvv10 | 600 | Ca1O1 | 13.624 | 10 | −24.03012 | 0.025 | 0.0000 |
| VASP | r2scan+rvv10 | 600 | Ca1O1 | 13.624 | 35 | −24.03063 | 0.027 | 0.0000 |
| VASP | r2scan+rvv10 (spin) | 500 | Pb2O2 | 21.230 | 15 | −127.69111 |  | 0.1246 |
| VASP | r2scan+rvv10 | 600 | Pb2O2 | 19.862 | 9 | −127.71699 | 0.053 | 0.0000 |
| VASP | r2scan+rvv10 | 600 | Pb2O2 | 19.862 | 39 | −127.71954 | 0.024 | 0.0107 |
| VASP | r2scan+rvv10 (spin) | 500 | Ba8Br12O2 | 33.883 | 4 | −446.03759 |  | 0.0298 |
| VASP | r2scan+rvv10 | 600 | Ba8Br12O2 | 33.075 | 4 | −446.09392 | 0.010 | 0.0030 |
| VASP | r2scan+rvv10 | 600 | Ba8Br12O2 | 33.075 | 9 | −446.09965 | 0.012 | 0.0045 |
| VASP | r2scan+rvv10 (spin) | 500 | Pb26Br12O20 | 25.391 | 4 | −1789.74697 |  | 0.0701 |
| VASP | r2scan+rvv10 | 600 | Pb26Br12O20 | 23.958 | 3 | −1790.13455 | 0.042 | 0.0099 |
| VASP | r2scan+rvv10 | 600 | Pb26Br12O20 | 23.958 | 6 | −1790.12357 | 0.028 | 0.0126 |
| VASP | r2scan+rvv10 | 600 | S1H2 | 650.000 | 1 | −14.82476 | −0.001 | 0.0001 |
| VASP | r2scan+rvv10 | 600 | O1H2 | 650.000 | 1 | −15.06425 | −0.002 | 0.0013 |
| VASP | r2scan+rvv10 | 600 | O1H2 | 650.000 | 1 | −15.06426 | −0.002 | 0.0012 |
| VASP | r2scan+rvv10 (spin) | 500 | Pb4S4 | 26.762 | 12 | −259.18728 |  | 0.0161 |
| VASP | r2scan+rvv10 | 600 | Pb4S4 | 26.123 | 8 | −259.20565 | −0.004 | 0.0071 |
| VASP | r2scan+rvv10 | 600 | Pb4S4 | 26.123 | 27 | −258.96889 | 0.428 | 0.0062 |
| VASP | r2scan+rvv10 | 600 | Pb4S4 | 26.255 | 27 | −258.98092 | 0.034 | 0.0012 |
| VASP | r2scan+rvv10 (spin) | 500 | Pb1S1 | 26.955 | 10 | −64.74354 |  | 0.0000 |
| VASP | r2scan+rvv10 | 600 | Pb1S1 | 26.323 | 8 | −64.73047 | 0.010 | 0.0000 |
| VASP | r2scan+rvv10 | 600 | Pb1S1 | 26.216 | 10 | −64.75330 | −0.006 | 0.0000 |
| VASP | r2scan+rvv10 | 600 | Pb1S1 | 26.216 | 20 | −64.74488 | 0.151 | 0.0000 |
| VASP | r2scan+rvv10 (spin) | 500 | Pb12Br8O8 | 26.248 | 6 | −852.57243 |  | 0.0310 |
| VASP | r2scan+rvv10 | 600 | Pb12Br8O8 | 25.278 | 3 | −852.62087 | 0.001 | 0.0035 |
| VASP | r2scan+rvv10 | 600 | Pb12Br8O8 | 25.278 | 12 | −852.67798 | −0.047 | 0.0152 |
